# Searches of neighbouring compositions: K16CaPb11Br32O4

DFT here is VASP in r²SCAN+rVV10. “The potential” is a learned interatomic potential.

CaPb3Br4O2, as DFT relaxed it:
Pmc21; a 4.055, b 7.823, c 16.989, α 90.0, β 90.0, γ 90.0
Ca 2b 0.500 0.511 0.653
Pb 2a 0.000 0.063 0.337
Pb 2a 0.000 0.472 0.464
Pb 2b 0.500 0.115 0.536
Br 2a 0.000 0.257 0.689
Br 2a 0.000 0.243 0.114
Br 2b 0.500 0.822 0.398
Br 2b 0.500 0.361 0.315
O 2b 0.500 0.406 0.533
O 2a 0.000 0.828 0.960
Ca has 6 Br/O at 2.20–2.93 Å; Pb has 4 to 6 Br/O at 2.25–3.39 Å (uncounted ones from 3.48).

The relaxation of CaPb3Br4O2 on the coarser k-mesh, printed by the script:
step   energy/eV  volume/Å³  force/(eV/Å)  pressure/GPa  cycles
   1  -515.98454    531.143        0.3113         0.884      10
   2  -515.99296    541.836        0.3081         0.331      16
   3   -516.0244    538.943        0.0257         0.027      13
   4  -516.02467    538.866        0.0059          0.01      14

VASP's OSZICAR for CaPb3Br4O2, on the final 6×3×2 k-mesh:
       N       E                     dE             d eps       ncg     rms          rms(c)
DAV:   1    -0.516136552913E+03   -0.51614E+03   -0.34381E+00  5432   0.146E+01    0.237E+00
DAV:   2    -0.516022770192E+03    0.11378E+00   -0.46216E-01  6128   0.785E+00    0.803E-01
DAV:   3    -0.516030889848E+03   -0.81197E-02   -0.17147E-01  6600   0.197E+00    0.778E-01
DAV:   4    -0.516034590385E+03   -0.37005E-02   -0.30681E-02  6336   0.216E+00    0.453E-01
DAV:   5    -0.516031728427E+03    0.28620E-02   -0.12161E-02  6272   0.707E-01    0.309E-01
DAV:   6    -0.516029979026E+03    0.17494E-02   -0.10693E-02  7432   0.746E-01    0.105E-01
DAV:   7    -0.516030259000E+03   -0.27997E-03   -0.34230E-03  5936   0.251E-01    0.816E-02
DAV:   8    -0.516030186609E+03    0.72391E-04   -0.20914E-04  6200   0.109E-01    0.376E-02
DAV:   9    -0.516030192701E+03   -0.60920E-05   -0.32405E-04  6160   0.977E-02    0.296E-02
DAV:  10    -0.516030186375E+03    0.63261E-05   -0.19470E-05  3592   0.370E-02    0.248E-02
DAV:  11    -0.516030179038E+03    0.73372E-05   -0.87616E-06  3136   0.256E-02    0.171E-02
DAV:  12    -0.516030175194E+03    0.38443E-05   -0.18904E-05  3976   0.268E-02
   1 F= -.51603018E+03 E0= -.51603018E+03  d E =-.221461E-18

CaPb3Br6O, as DFT relaxed it:
C2/m; a 13.255, b 4.163, c 22.997, α 90.0, β 93.4, γ 90.0
Ca 4i 0.970 0.500 0.282
Pb 4i 0.708 0.000 0.140
Pb 4i 0.775 0.000 0.590
Pb 4i 0.643 0.000 0.976
Br 4i 0.569 0.500 0.078
Br 4i 0.856 0.000 0.474
Br 4i 0.829 0.000 0.310
Br 4i 0.559 0.000 0.397
Br 4i 0.602 0.500 0.248
Br 4i 0.872 0.500 0.164
O 4i 0.730 0.500 0.951
Ca has 6 Br at 2.85–2.92 Å; Pb has 5 to 7 Br/O at 2.28–3.46 Å.

The relaxation of CaPb3Br6O on the coarser k-mesh, printed by the script:
step   energy/eV  volume/Å³  force/(eV/Å)  pressure/GPa  cycles
   1   -557.2245    621.685        0.2149         0.922      12
   2  -557.24191    634.197         0.214         0.414      15
   3  -557.26794    633.447        0.0179         0.018      13

VASP's OSZICAR for CaPb3Br6O, on the final 6×4×1 k-mesh:
       N       E                     dE             d eps       ncg     rms          rms(c)
DAV:   1    -0.557466840579E+03   -0.55747E+03   -0.44801E+00  5456   0.181E+01    0.277E+00
DAV:   2    -0.557290462312E+03    0.17638E+00   -0.78572E-01  5640   0.816E+00    0.879E-01
DAV:   3    -0.557291028392E+03   -0.56608E-03   -0.21707E-01  5760   0.191E+00    0.735E-01
DAV:   4    -0.557288685917E+03    0.23425E-02   -0.50714E-02  6088   0.176E+00    0.538E-01
DAV:   5    -0.557288133938E+03    0.55198E-03   -0.22892E-02  5512   0.663E-01    0.466E-01
DAV:   6    -0.557285650851E+03    0.24831E-02   -0.10112E-02  6096   0.749E-01    0.185E-01
DAV:   7    -0.557286476135E+03   -0.82528E-03   -0.67157E-03  6048   0.314E-01    0.231E-01
DAV:   8    -0.557285710217E+03    0.76592E-03   -0.13845E-03  5848   0.269E-01    0.819E-02
DAV:   9    -0.557285686450E+03    0.23767E-04   -0.12458E-03  5616   0.151E-01    0.318E-02
DAV:  10    -0.557285676618E+03    0.98322E-05   -0.79570E-05  5224   0.608E-02    0.884E-03
DAV:  11    -0.557285677707E+03   -0.10892E-05   -0.10394E-05  2816   0.297E-02
   1 F= -.55728568E+03 E0= -.55728568E+03  d E =-.128176-111

K2Pb5Br8O2, as DFT relaxed it:
P1; a 4.170, b 15.433, c 16.730, α 75.2, β 89.9, γ 90.0
K 0.644 0.683 0.653
K 0.143 0.749 0.342
K 0.137 0.203 0.632
K 0.642 0.229 0.363
Pb 0.145 0.539 0.170
Pb 0.146 0.865 0.031
Pb 0.646 0.567 0.964
Pb 0.647 0.893 0.825
Pb 0.141 0.959 0.505
Pb 0.145 0.033 0.160
Pb 0.146 0.367 0.041
Pb 0.647 0.065 0.954
Pb 0.647 0.399 0.835
Pb 0.642 0.473 0.490
Br 0.645 0.876 0.197
Br 0.145 0.838 0.673
Br 0.646 0.677 0.098
Br 0.147 0.754 0.897
Br 0.643 0.594 0.323
Br 0.147 0.556 0.798
Br 0.641 0.836 0.459
Br 0.142 0.596 0.536
Br 0.645 0.386 0.194
Br 0.637 0.346 0.658
Br 0.646 0.173 0.104
Br 0.147 0.259 0.891
Br 0.142 0.086 0.337
Br 0.147 0.045 0.801
Br 0.142 0.348 0.442
Br 0.640 0.083 0.553
O 0.646 0.915 0.955
O 0.146 0.517 0.040
O 0.646 0.417 0.966
O 0.146 0.015 0.029
K has 6 or 7 Br at 3.15–3.48 Å; Pb has 4 to 6 Br/O at 2.27–3.37 Å.

The relaxation of K2Pb5Br8O2 on the coarser k-mesh, printed by the script:
step   energy/eV  volume/Å³  force/(eV/Å)  pressure/GPa  cycles
   1  -866.12681   1022.947        0.2344         0.777      11
   2  -866.15317   1043.541        0.2116         0.279      15
   3  -866.17974    1041.01        0.0243         0.037      12

VASP's OSZICAR for K2Pb5Br8O2, on the final 6×2×2 k-mesh:
       N       E                     dE             d eps       ncg     rms          rms(c)
DAV:   1    -0.866269783464E+03   -0.86627E+03   -0.58707E+00  9168   0.145E+01    0.209E+00
DAV:   2    -0.866256795973E+03    0.12987E-01   -0.97488E-01 10768   0.483E+00    0.115E+00
DAV:   3    -0.866212749701E+03    0.44046E-01   -0.12970E-01 10424   0.213E+00    0.404E-01
DAV:   4    -0.866213529808E+03   -0.78011E-03   -0.74063E-02 10296   0.100E+00    0.249E-01
DAV:   5    -0.866211765329E+03    0.17645E-02   -0.11880E-02 10768   0.428E-01    0.121E-01
DAV:   6    -0.866210556403E+03    0.12089E-02   -0.17022E-03 10584   0.251E-01    0.538E-02
DAV:   7    -0.866210186518E+03    0.36989E-03   -0.14543E-03 10744   0.145E-01    0.344E-02
DAV:   8    -0.866210204236E+03   -0.17718E-04   -0.87486E-04  9608   0.859E-02    0.244E-02
DAV:   9    -0.866210198606E+03    0.56299E-05   -0.10613E-04  8928   0.616E-02    0.953E-03
DAV:  10    -0.866210202002E+03   -0.33953E-05   -0.26727E-05  6080   0.311E-02
   1 F= -.86621020E+03 E0= -.86621020E+03  d E =-.235533E-18

KPb3Br5O, as DFT relaxed it:
P1; a 7.924, b 11.823, c 14.126, α 102.4, β 106.3, γ 90.1
K 0.393 0.031 0.256
K 0.804 0.980 0.077
K 0.290 0.534 0.285
K 0.671 0.475 0.047
Pb 0.870 0.796 0.333
Pb 0.882 0.902 0.760
Pb 0.536 0.149 0.747
Pb 0.788 0.105 0.573
Pb 0.203 0.214 0.999
Pb 0.455 0.857 0.585
Pb 0.868 0.299 0.332
Pb 0.892 0.403 0.760
Pb 0.535 0.648 0.746
Pb 0.800 0.604 0.573
Pb 0.203 0.711 0.001
Pb 0.455 0.358 0.586
Br 0.590 0.771 0.137
Br 0.437 0.416 0.809
Br 0.170 0.964 0.007
Br 0.821 0.235 0.935
Br 0.123 0.789 0.199
Br 0.013 0.860 0.569
Br 0.362 0.082 0.487
Br 0.829 0.046 0.325
Br 0.110 0.147 0.764
Br 0.553 0.773 0.398
Br 0.590 0.222 0.134
Br 0.866 0.536 0.287
Br 0.827 0.656 0.938
Br 0.542 0.924 0.846
Br 0.245 0.474 0.046
Br 0.011 0.347 0.570
Br 0.294 0.590 0.523
Br 0.554 0.352 0.394
Br 0.108 0.660 0.763
Br 0.119 0.239 0.196
O 0.683 0.003 0.666
O 0.686 0.256 0.670
O 0.686 0.503 0.666
O 0.683 0.751 0.663
K has 7 or 8 Br at 3.22–3.90 Å (uncounted ones from 3.94); Pb has 3 to 7 Br/O at 2.28–3.46 Å (uncounted ones from 3.47).

The relaxation of KPb3Br5O on the coarser k-mesh, printed by the script:
step    energy/eV  volume/Å³  force/(eV/Å)  pressure/GPa  cycles
   1  -1034.92301   1217.481        0.3061         1.101      13
   2  -1034.95545   1241.984        0.2917         0.693      16
   3  -1035.14195   1237.928         0.101         0.273      13
   4  -1035.15792   1238.118        0.0458         0.036      12
   5  -1035.16014   1241.695        0.0131        -0.014      13
   6  -1035.64962   1241.696        0.2195        -0.178      12
   7  -1035.63111   1217.021         0.215         0.226      13
   8  -1035.72989   1238.407        0.0481        -0.036      13
   9  -1035.73327   1238.174        0.0054         0.007      13

VASP's OSZICAR for KPb3Br5O, on the final 3×2×2 k-mesh:
       N       E                     dE             d eps       ncg     rms          rms(c)
DAV:   1    -0.103578808621E+04   -0.10358E+04   -0.66634E+00  5248   0.139E+01    0.186E+00
DAV:   2    -0.103577660447E+04    0.11482E-01   -0.94156E-01  6344   0.427E+00    0.159E+00
DAV:   3    -0.103574840546E+04    0.28199E-01   -0.69687E-02  6256   0.125E+00    0.104E+00
DAV:   4    -0.103573203702E+04    0.16368E-01   -0.53331E-02  6136   0.111E+00    0.205E-01
DAV:   5    -0.103573454220E+04   -0.25052E-02   -0.38557E-02  6264   0.542E-01    0.198E-01
DAV:   6    -0.103573372058E+04    0.82162E-03   -0.45044E-03  6640   0.221E-01    0.136E-01
DAV:   7    -0.103573333866E+04    0.38192E-03   -0.69519E-04  6008   0.146E-01    0.607E-02
DAV:   8    -0.103573325732E+04    0.81346E-04   -0.46389E-04  5752   0.733E-02    0.239E-02
DAV:   9    -0.103573326655E+04   -0.92316E-05   -0.12305E-04  5160   0.680E-02    0.185E-02
DAV:  10    -0.103573327105E+04   -0.45000E-05   -0.63148E-05  4088   0.377E-02
   1 F= -.10357333E+04 E0= -.10357333E+04  d E =-.414876E-68

CaPb2Br2O2, as DFT relaxed it:
C2/m; a 12.823, b 3.900, c 8.096, α 90.0, β 124.5, γ 90.0
Ca 2c 0.000 0.000 0.500
Pb 4i 0.685 0.500 0.275
Br 4i 0.925 0.500 0.189
O 4i 0.804 0.000 0.434
Ca has 6 Br/O at 2.25–2.89 Å; Pb has 3 O at 2.28–2.36 Å.

The relaxation of CaPb2Br2O2 on the coarser k-mesh, printed by the script:
step   energy/eV  volume/Å³  force/(eV/Å)  pressure/GPa  cycles
   1   -173.0876    176.559        0.0825        -1.063      10
   2  -173.10706    173.036        0.0855        -0.763      11
   3  -173.12719    165.391        0.0258         0.361      12
   4  -173.12939    166.895        0.0119         0.025      15

VASP's OSZICAR for CaPb2Br2O2, on the final 6×4×4 k-mesh:
       N       E                     dE             d eps       ncg     rms          rms(c)
DAV:   1    -0.173257541723E+03   -0.17326E+03   -0.23122E+00  7384   0.226E+01    0.233E+00
DAV:   2    -0.173131138818E+03    0.12640E+00   -0.51220E-01  7960   0.109E+01    0.603E-01
DAV:   3    -0.173130927721E+03    0.21110E-03   -0.84248E-02  6992   0.195E+00    0.387E-01
DAV:   4    -0.173130027565E+03    0.90016E-03   -0.19721E-02  8424   0.133E+00    0.298E-01
DAV:   5    -0.173129373930E+03    0.65364E-03   -0.44838E-03  7920   0.937E-01    0.100E-01
DAV:   6    -0.173129449553E+03   -0.75623E-04   -0.70875E-04  6792   0.175E-01    0.433E-02
DAV:   7    -0.173129427803E+03    0.21750E-04   -0.13255E-04  8136   0.105E-01    0.213E-02
DAV:   8    -0.173129430758E+03   -0.29546E-05   -0.22622E-05  7176   0.356E-02    0.800E-03
DAV:   9    -0.173129430240E+03    0.51812E-06   -0.13409E-06  3392   0.148E-02
   1 F= -.17312943E+03 E0= -.17312943E+03  d E =-.181175E-34

KPbBr3, as DFT relaxed it:
Pnma; a 8.387, b 4.519, c 17.116, α 90.0, β 90.0, γ 90.0
K 4c 0.376 0.250 0.799
Pb 4c 0.270 0.750 0.548
Br 4c 0.135 0.250 0.445
Br 4c 0.508 0.750 0.400
Br 4c 0.165 0.750 0.714
K has 8 Br at 3.22–3.66 Å; Pb has 7 Br at 2.97–3.40 Å.

The relaxation of KPbBr3 on the coarser k-mesh, printed by the script:
step   energy/eV  volume/Å³  force/(eV/Å)  pressure/GPa  cycles
   1  -440.34148    696.495        0.0243        -0.664      10
   2  -440.40448    682.622        0.0308        -0.391      10
   3   -440.4483    674.677        0.0262        -0.257       9
   4    -440.482    668.344        0.0358        -0.174      10
   5  -440.51036    662.239        0.0574         -0.09      10
   6  -440.53479    656.631         0.079        -0.022      10
   7   -440.5565     651.45        0.0981         0.041      10
   8  -440.57183    646.688        0.0973         0.116      10
   9  -440.57922     643.67        0.0472          0.15      10
  10  -440.58324    647.338        0.0343         0.034      11
  11  -440.58436    648.788        0.0115         0.021      12

VASP's OSZICAR for KPbBr3, on the final 5×3×2 k-mesh:
       N       E                     dE             d eps       ncg     rms          rms(c)
DAV:   1    -0.440591103128E+03   -0.44059E+03   -0.32989E+00  3464   0.114E+01    0.125E+00
DAV:   2    -0.440597993683E+03   -0.68906E-02   -0.32232E-01  4784   0.320E+00    0.122E+00
DAV:   3    -0.440593973209E+03    0.40205E-02   -0.17182E-02  4552   0.806E-01    0.966E-01
DAV:   4    -0.440587823066E+03    0.61501E-02   -0.26378E-02  4072   0.922E-01    0.159E-01
DAV:   5    -0.440588542756E+03   -0.71969E-03   -0.88910E-03  4624   0.333E-01    0.178E-01
DAV:   6    -0.440588372063E+03    0.17069E-03   -0.51511E-04  4376   0.115E-01    0.118E-01
DAV:   7    -0.440588321734E+03    0.50330E-04   -0.28520E-04  3856   0.656E-02    0.210E-02
DAV:   8    -0.440588320787E+03    0.94629E-06   -0.24774E-05  3136   0.296E-02
   1 F= -.44058832E+03 E0= -.44058832E+03  d E =-.102745E-47

K2PbBr4, as DFT relaxed it:
Pbam; a 8.166, b 13.160, c 4.589, α 90.0, β 90.0, γ 90.0
K 4h 0.910 0.316 0.500
Pb 2a 0.000 0.000 0.000
Br 4g 0.634 0.289 0.000
Br 4h 0.762 0.050 0.500
K has 7 Br at 3.24–3.71 Å; Pb has 6 Br at 2.99–3.08 Å.

The relaxation of K2PbBr4 on the coarser k-mesh, printed by the script:
step   energy/eV  volume/Å³  force/(eV/Å)  pressure/GPa  cycles
   1  -270.60375    513.709        0.0239        -0.611      10
   2  -270.63798    503.493        0.0251        -0.311      11
   3  -270.65476    493.199        0.0065        -0.011      11

VASP's OSZICAR for K2PbBr4, on the final 5×3×2 k-mesh:
       N       E                     dE             d eps       ncg     rms          rms(c)
DAV:   1    -0.270646289007E+03   -0.27065E+03   -0.21210E+00  2448   0.994E+00    0.104E+00
DAV:   2    -0.270659195799E+03   -0.12907E-01   -0.23649E-01  3416   0.306E+00    0.106E+00
DAV:   3    -0.270658415003E+03    0.78080E-03   -0.12402E-02  3168   0.799E-01    0.815E-01
DAV:   4    -0.270657152311E+03    0.12627E-02   -0.15908E-02  3008   0.872E-01    0.200E-01
DAV:   5    -0.270657581365E+03   -0.42905E-03   -0.57820E-03  3120   0.368E-01    0.183E-01
DAV:   6    -0.270657471771E+03    0.10959E-03   -0.36678E-04  3240   0.119E-01    0.108E-01
DAV:   7    -0.270657481767E+03   -0.99957E-05   -0.24393E-04  2720   0.600E-02    0.263E-02
DAV:   8    -0.270657475519E+03    0.62483E-05   -0.21094E-05  2440   0.336E-02    0.138E-02
DAV:   9    -0.270657476354E+03   -0.83527E-06   -0.20594E-05  2328   0.183E-02
   1 F= -.27065748E+03 E0= -.27065748E+03  d E =-.196685E-25

CaBr2, as DFT relaxed it:
C2/m; a 7.332, b 4.232, c 6.699, α 90.0, β 111.2, γ 90.0
Ca 2d 0.000 0.500 0.500
Br 4i 0.751 0.000 0.251
Ca has 6 Br at 2.90 Å.

The relaxation of CaBr2 on the coarser k-mesh, printed by the script:
step  energy/eV  volume/Å³  force/(eV/Å)  pressure/GPa  cycles
   1  -44.70388    105.167        0.0109        -0.568      10
   2   -44.7131    103.068        0.0071        -0.482       9
   3  -44.72827     98.549        0.0114        -0.238      11
   4  -44.72822     95.188        0.0194         0.176      11
   5  -44.73004     96.933        0.0015        -0.018      11

VASP's OSZICAR for CaBr2, on the final 7×7×4 k-mesh:
       N       E                     dE             d eps       ncg     rms          rms(c)
DAV:   1    -0.447861196501E+02   -0.44786E+02   -0.69110E-01  5472   0.643E+00    0.131E+00
DAV:   2    -0.447378766868E+02    0.48243E-01   -0.55734E-02  5912   0.177E+00    0.538E-01
DAV:   3    -0.447303007545E+02    0.75759E-02   -0.15314E-02  6208   0.751E-01    0.265E-01
DAV:   4    -0.447302654010E+02    0.35354E-04   -0.16118E-03  5936   0.193E-01    0.875E-02
DAV:   5    -0.447302910912E+02   -0.25690E-04   -0.13870E-04  6128   0.746E-02    0.253E-02
DAV:   6    -0.447302905105E+02    0.58071E-06   -0.10427E-05  5704   0.239E-02    0.179E-02
DAV:   7    -0.447302917018E+02   -0.11913E-05   -0.19179E-06  5168   0.888E-03    0.375E-03
DAV:   8    -0.447302918570E+02   -0.15519E-06   -0.13431E-07  3648   0.228E-03
   1 F= -.44730292E+02 E0= -.44730292E+02  d E =-.858921E-27

PbBr2, as DFT relaxed it:
Pnma; a 8.011, b 4.734, c 9.580, α 90.0, β 90.0, γ 90.0
Pb 4c 0.234 0.250 0.410
Br 4c 0.017 0.250 0.662
Br 4c 0.858 0.750 0.921
Pb has 7 Br at 2.97–3.27 Å.

The relaxation of PbBr2 on the coarser k-mesh, printed by the script:
step   energy/eV  volume/Å³  force/(eV/Å)  pressure/GPa  cycles
   1  -339.43666    381.805        0.0487        -0.739       9
   2  -339.47772    374.202        0.0566        -0.393       9
   3  -339.50494    365.325        0.0279        -0.057       9
   4   -339.5064    362.899        0.0108         0.068      10
   5  -339.50672    363.365         0.002         0.008      10

VASP's OSZICAR for PbBr2, on the final 5×3×3 k-mesh:
       N       E                     dE             d eps       ncg     rms          rms(c)
DAV:   1    -0.339558926474E+03   -0.33956E+03   -0.20101E+00  2352   0.117E+01    0.107E+00
DAV:   2    -0.339518330481E+03    0.40596E-01   -0.16071E-01  3088   0.322E+00    0.544E-01
DAV:   3    -0.339508646089E+03    0.96844E-02   -0.75533E-02  2872   0.135E+00    0.197E-01
DAV:   4    -0.339508173213E+03    0.47288E-03   -0.77878E-03  2792   0.440E-01    0.120E-01
DAV:   5    -0.339508445856E+03   -0.27264E-03   -0.10819E-03  2688   0.288E-01    0.258E-02
DAV:   6    -0.339508455550E+03   -0.96939E-05   -0.79956E-05  3112   0.630E-02    0.108E-02
DAV:   7    -0.339508451628E+03    0.39218E-05   -0.11185E-05  1912   0.374E-02    0.419E-03
DAV:   8    -0.339508455808E+03   -0.41791E-05   -0.78199E-06  1456   0.153E-02    0.158E-03
DAV:   9    -0.339508456560E+03   -0.75235E-06   -0.17984E-06  1248   0.173E-02
   1 F= -.33950846E+03 E0= -.33950846E+03  d E =-.567513E-39

KPb2Br5, as DFT relaxed it:
I4/mcm; a 8.363, b 8.363, c 14.154, α 90.0, β 90.0, γ 90.0
K 4a 0.000 0.000 0.250
Pb 8h 0.662 0.162 0.500
Br 16l 0.156 0.344 0.140
Br 4c 0.000 0.000 0.500
K has 10 Br at 3.52–3.54 Å; Pb has 8 Br at 2.92–3.32 Å.

The relaxation of KPb2Br5 on the coarser k-mesh, printed by the script:
step   energy/eV  volume/Å³  force/(eV/Å)  pressure/GPa  cycles
   1  -390.07884    522.316        0.0351        -0.667       9
   2  -390.13071    511.922        0.0418        -0.386       9
   3  -390.17146    503.016        0.0218        -0.202      10
   4  -390.18742     494.93        0.0067        -0.002      10

VASP's OSZICAR for KPb2Br5, on the final 3×3×4 k-mesh:
       N       E                     dE             d eps       ncg     rms          rms(c)
DAV:   1    -0.390185038933E+03   -0.39019E+03   -0.27671E+00  3832   0.121E+01    0.958E-01
DAV:   2    -0.390187442627E+03   -0.24037E-02   -0.17113E-01  4688   0.376E+00    0.893E-01
DAV:   3    -0.390186617653E+03    0.82497E-03   -0.10815E-02  4216   0.712E-01    0.545E-01
DAV:   4    -0.390187207258E+03   -0.58961E-03   -0.68499E-03  4128   0.591E-01    0.106E-01
DAV:   5    -0.390187293623E+03   -0.86365E-04   -0.62975E-04  4528   0.174E-01    0.665E-02
DAV:   6    -0.390187311314E+03   -0.17692E-04   -0.99334E-05  3872   0.538E-02    0.187E-02
DAV:   7    -0.390187315047E+03   -0.37325E-05   -0.56565E-06  2192   0.209E-02
   1 F= -.39018732E+03 E0= -.39018732E+03  d E =-.206132E-48

The lowest states of the two searches for K4Pb3Br8O, in the potential:
group  atoms  Å³/atom  meV/atom
Cm        16    32.79       0.0
Pm        32    32.69       4.0
P1        32    32.40       6.1
P1        64    31.57       6.1
P1        32    32.05       7.0
P1        32    31.84       7.2
P1        16    33.79       8.7
P1        16    33.79       8.7
P-1       32    32.44       9.1
P1        32    31.81       9.6
P1        32    32.64       9.9
Cm        16    32.41      10.2

The lowest of them:
Cm; a 15.573, b 8.630, c 8.519, α 90.0, β 113.6, γ 90.0
K 2a 0.562 0.000 0.570
K 2a 0.531 0.500 0.516
K 2a 0.629 0.500 0.030
K 2a 0.917 0.500 0.994
Pb 4b 0.765 0.775 0.471
Pb 2a 0.839 0.000 0.866
Br 4b 0.964 0.768 0.754
Br 4b 0.560 0.253 0.262
Br 4b 0.720 0.717 0.803
Br 2a 0.844 0.500 0.295
Br 2a 0.807 0.000 0.248
O 2a 0.754 0.000 0.590
K has 7 or 8 Br/O at 2.93–3.52 Å; Pb has 5 or 6 Br/O at 2.19–3.29 Å.

The lowest states of the two searches for K3Pb3Br7O, in the potential:
group  atoms  Å³/atom  meV/atom
R3        14    31.63       0.0
P21       56    31.14       1.5
R3        28    30.68       2.8
Pc        28    30.77       3.2
R3        14    31.10       3.8
R3        14    31.09       3.8
P21       56    31.43       4.2
P1        28    30.94       8.2
P1        28    32.60       9.4
P1        28    30.78      11.2
P1        14    31.43      13.2
P1        28    31.05      13.7

The lowest of them:
R3; a 13.583, b 13.583, c 8.315, α 90.0, β 90.0, γ 120.0
K 9b 0.546 0.836 0.161
Pb 9b 0.164 0.530 0.691
Br 9b 0.072 0.465 0.009
Br 9b 0.615 0.876 0.751
Br 3a 0.000 0.000 0.713
O 3a 0.000 0.000 0.108
K has 7 Br at 3.17–3.51 Å; Pb has 5 Br/O at 2.23–3.34 Å.

The lowest of them:
P-1; a 7.821, b 13.309, c 16.056, α 113.6, β 103.0, γ 91.9
K 2i 0.278 0.593 0.576
K 2i 0.730 0.938 0.931
K 2i 0.819 0.767 0.670
K 2i 0.239 0.671 0.868
Pb 2i 0.220 0.814 0.227
Pb 2i 0.778 0.666 0.051
Pb 2i 0.320 0.554 0.275
Pb 2i 0.783 0.959 0.249
Pb 2i 0.370 0.849 0.477
Pb 2i 0.907 0.694 0.302
Br 2i 0.558 0.645 0.472
Br 2i 0.041 0.469 0.348
Br 2i 0.431 0.320 0.221
Br 2i 0.083 0.785 0.539
Br 2i 0.015 0.516 0.118
Br 2i 0.870 0.102 0.154
Br 2i 0.024 0.812 0.025
Br 2i 0.540 0.566 0.142
Br 2i 0.458 0.064 0.272
Br 2i 0.165 0.989 0.391
Br 2i 0.534 0.832 0.062
Br 2i 0.637 0.859 0.361
O 2i 0.217 0.729 0.330
O 2i 0.912 0.777 0.202
K has 6 to 8 Br at 3.10–3.72 Å (uncounted ones from 3.75); Pb has 5 or 6 Br/O at 2.26–3.41 Å (uncounted ones from 3.48).

The lowest states of the two searches for KPb3Br5O, in the potential:
group  atoms  Å³/atom  meV/atom
P1        40    30.44       0.0
Ima2      20    30.12       0.7
P1        40    30.14       0.9
P1        40    29.29       1.2
P1        40    29.75       1.7
P1        60    29.32       1.9
P1        20    29.47       7.2
Cc        20    29.11       8.3
Cc        20    29.24       9.6
P1        20    29.82       9.9
P1        20    30.19      11.5
P1        20    30.21      12.3

The lowest of them:
P1; a 7.878, b 11.753, c 14.058, α 77.5, β 73.8, γ 89.9
K 0.861 0.032 0.745
K 0.273 0.980 0.923
K 0.997 0.533 0.715
K 0.379 0.475 0.952
Pb 0.465 0.796 0.668
Pb 0.876 0.902 0.241
Pb 0.210 0.149 0.253
Pb 0.784 0.105 0.427
Pb 0.800 0.214 0.000
Pb 0.128 0.856 0.416
Pb 0.468 0.299 0.669
Pb 0.866 0.403 0.241
Pb 0.211 0.648 0.254
Pb 0.773 0.604 0.426
Pb 0.804 0.711 0.998
Pb 0.132 0.358 0.413
Br 0.546 0.771 0.862
Br 0.370 0.415 0.193
Br 0.836 0.964 0.994
Br 0.114 0.236 0.066
Br 0.075 0.789 0.801
Br 0.557 0.860 0.431
Br 0.119 0.081 0.514
Br 0.496 0.047 0.673
Br 0.656 0.148 0.236
Br 0.844 0.770 0.602
Br 0.544 0.222 0.866
Br 0.421 0.537 0.711
Br 0.112 0.655 0.062
Br 0.299 0.924 0.154
Br 0.799 0.473 0.956
Br 0.561 0.348 0.430
Br 0.230 0.590 0.475
Br 0.840 0.353 0.606
Br 0.657 0.659 0.237
Br 0.077 0.239 0.805
O 0.983 0.003 0.334
O 0.984 0.255 0.330
O 0.981 0.503 0.334
O 0.980 0.751 0.338
K has 7 or 8 Br at 3.23–3.88 Å (uncounted ones from 3.94); Pb has 3 to 7 Br/O at 2.26–3.45 Å (uncounted ones from 3.43).

The lowest states of the two searches for KPb2Br3O, in the potential:
group  atoms  Å³/atom  meV/atom
P1        28    28.63       0.0
P21/c     28    29.21       1.9
P-1       14    29.76       1.9
P-1       14    29.74       1.9
Cm        14    29.33       2.1
C2/c      28    31.02       5.4
C2/c      28    31.03       5.4
C2/m      14    28.69       6.5
C2/m      28    30.08       8.9
P1        28    30.45      11.2
Cm        42    29.80      12.0
P1        28    30.18      13.0

The lowest of them:
P1; a 7.931, b 8.876, c 12.893, α 88.4, β 81.2, γ 63.5
K 0.660 0.627 0.102
K 0.980 0.057 0.962
K 0.156 0.619 0.136
K 0.343 0.375 0.877
Pb 0.826 0.202 0.286
Pb 0.669 0.797 0.730
Pb 0.481 0.813 0.457
Pb 0.024 0.179 0.549
Pb 0.335 0.189 0.280
Pb 0.175 0.792 0.716
Pb 0.974 0.816 0.458
Pb 0.521 0.177 0.549
Br 0.933 0.455 0.365
Br 0.083 0.303 0.082
Br 0.392 0.723 0.929
Br 0.570 0.539 0.640
Br 0.739 0.896 0.251
Br 0.764 0.097 0.749
Br 0.427 0.457 0.365
Br 0.573 0.302 0.082
Br 0.919 0.723 0.929
Br 0.069 0.540 0.640
Br 0.238 0.897 0.252
Br 0.263 0.097 0.749
O 0.666 0.888 0.558
O 0.832 0.106 0.450
O 0.167 0.889 0.552
O 0.337 0.102 0.449
K has 6 or 8 Br at 3.15–3.89 Å; Pb has 5 to 7 Br/O at 2.25–3.39 Å (uncounted ones from 3.42).

The lowest states of the two searches for K2Pb4Br8O, in the potential:
group  atoms  Å³/atom  meV/atom
P1        30    30.97       0.0
P1        30    31.30       0.3
P21       60    31.59       2.3
P21       30    31.90       3.0
P1        60    31.51       3.4
P1        30    31.32       4.0
P1        30    31.20       4.1
P1        60    32.23       4.1
P1        60    31.52       4.1
P1        60    32.83       4.3
P1        30    30.67       4.3
P1        30    31.57       4.3

The lowest of them:
P1; a 9.225, b 9.365, c 11.169, α 78.8, β 81.0, γ 82.1
K 0.706 0.559 0.707
K 0.174 0.326 0.804
K 0.432 0.967 0.117
K 0.850 0.275 0.132
Pb 0.841 0.612 0.321
Pb 0.886 0.935 0.876
Pb 0.835 0.268 0.502
Pb 0.183 0.328 0.321
Pb 0.287 0.651 0.974
Pb 0.152 0.819 0.484
Pb 0.499 0.974 0.620
Pb 0.477 0.482 0.444
Br 0.783 0.944 0.119
Br 0.826 0.874 0.572
Br 0.991 0.600 0.963
Br 0.339 0.643 0.705
Br 0.610 0.554 0.184
Br 0.199 0.662 0.243
Br 0.175 0.078 0.590
Br 0.046 0.490 0.555
Br 0.183 0.967 0.931
Br 0.510 0.244 0.700
Br 0.315 0.322 0.058
Br 0.478 0.817 0.398
Br 0.591 0.180 0.379
Br 0.584 0.819 0.875
Br 0.842 0.253 0.845
Br 0.102 0.046 0.277
O 0.699 0.485 0.482
O 0.946 0.379 0.316
K has 7 or 8 Br/O at 2.74–3.73 Å; Pb has 4 to 7 Br/O at 2.16–3.39 Å (uncounted ones from 3.29).

The lowest states of the two searches for K2Pb5Br8O2, in the potential:
group  atoms  Å³/atom  meV/atom
P1        34    30.09       0.0
P1        34    30.07       0.2
P1        34    29.72       4.3
Cm        34    30.04       6.2
P1        34    30.07       9.3
P1        34    30.21       9.7
P1        34    30.19      10.0
P1        34    30.60      10.7
P1        17    29.71      11.3
P1        34    30.42      13.3
P-1       34    31.06      13.9
P1        34    30.90      14.8

The lowest of them:
P1; a 4.137, b 15.357, c 16.667, α 75.0, β 89.9, γ 90.0
K 0.643 0.683 0.653
K 0.142 0.748 0.342
K 0.136 0.202 0.632
K 0.642 0.229 0.363
Pb 0.145 0.538 0.169
Pb 0.147 0.864 0.032
Pb 0.647 0.567 0.963
Pb 0.648 0.893 0.826
Pb 0.140 0.958 0.505
Pb 0.146 0.033 0.159
Pb 0.146 0.367 0.042
Pb 0.648 0.065 0.953
Pb 0.648 0.399 0.836
Pb 0.641 0.473 0.490
Br 0.645 0.875 0.196
Br 0.144 0.838 0.673
Br 0.646 0.677 0.098
Br 0.147 0.755 0.897
Br 0.643 0.593 0.322
Br 0.147 0.556 0.799
Br 0.640 0.836 0.460
Br 0.141 0.596 0.536
Br 0.645 0.386 0.193
Br 0.635 0.346 0.658
Br 0.646 0.173 0.103
Br 0.147 0.259 0.893
Br 0.142 0.085 0.337
Br 0.148 0.046 0.802
Br 0.142 0.349 0.442
Br 0.639 0.082 0.553
O 0.647 0.915 0.955
O 0.146 0.517 0.040
O 0.647 0.417 0.966
O 0.147 0.015 0.029
K has 6 or 7 Br at 3.14–3.46 Å; Pb has 4 to 6 Br/O at 2.25–3.34 Å.

The lowest states of the two searches for CaPb2Br2O2, in the potential:
group  atoms  Å³/atom  meV/atom
C2/m       7    23.66       0.0
C2/m       7    23.67       0.0
C2        28    24.74      13.3
P21       14    25.00      13.7
P1        14    24.99      13.7
P1        14    24.97      13.8
P1        14    25.05      14.2
P1        14    25.07      14.3
P21/m     14    25.14      14.3
P-1       14    25.11      14.4
P1        14    25.09      14.4
P-1       14    25.09      14.4

The lowest of them:
C2/m; a 12.830, b 3.880, c 8.080, α 90.0, β 124.6, γ 90.0
Ca 2b 0.000 0.500 0.000
Pb 4i 0.185 0.500 0.776
Br 4i 0.074 0.000 0.310
O 4i 0.303 0.000 0.935
Ca has 6 Br/O at 2.27–2.87 Å; Pb has 3 O at 2.25–2.35 Å.

The lowest states of the two searches for CaPb3Br4O2, in the potential:
group  atoms  Å³/atom  meV/atom
Pmc21     20    26.56       0.0
Pmc21     20    26.56       0.0
P21/m     20    26.44       2.3
P21/m     20    26.45       2.3
Pmn21     20    25.72       2.9
Pmn21     20    25.73       2.9
Pm        20    25.75       2.9
Cm        20    26.13       2.9
Cm        20    26.13       3.0
Cm        20    26.09       3.1
Cm        20    26.09       3.1
Cm        60    26.06       6.7

The lowest of them:
Pmc21; a 4.028, b 7.774, c 16.961, α 90.0, β 90.0, γ 90.0
Ca 2b 0.500 0.510 0.654
Pb 2a 0.000 0.061 0.338
Pb 2a 0.000 0.470 0.464
Pb 2b 0.500 0.115 0.536
Br 2a 0.000 0.253 0.688
Br 2a 0.000 0.245 0.114
Br 2b 0.500 0.820 0.398
Br 2b 0.500 0.360 0.315
O 2b 0.500 0.403 0.532
O 2a 0.000 0.829 0.960
Ca has 6 Br/O at 2.23–2.91 Å; Pb has 4 to 6 Br/O at 2.22–3.37 Å (uncounted ones from 3.45).

The lowest states of the two searches for CaPb3Br6O, in the potential:
group  atoms  Å³/atom  meV/atom
C2/m      22    28.26       0.0
C2/m      22    28.26       0.0
Cm        22    28.34       6.0
P1        22    28.34       6.0
P1        22    27.52       6.5
P1        22    27.59       7.0
P1        22    27.41       7.5
Cm        22    28.25       7.5
Cm        22    28.25       7.5
P1        22    28.33       8.2
Cmc21     22    27.40       8.5
Cm        22    28.50       9.3

The lowest of them:
C2/m; a 13.167, b 4.130, c 22.895, α 90.0, β 93.1, γ 90.0
Ca 4i 0.968 0.500 0.281
Pb 4i 0.707 0.000 0.139
Pb 4i 0.777 0.000 0.589
Pb 4i 0.643 0.000 0.976
Br 4i 0.568 0.500 0.077
Br 4i 0.857 0.000 0.473
Br 4i 0.827 0.000 0.310
Br 4i 0.558 0.000 0.398
Br 4i 0.602 0.500 0.247
Br 4i 0.870 0.500 0.164
O 4i 0.731 0.500 0.951
Ca has 6 Br at 2.85–2.92 Å; Pb has 5 to 7 Br/O at 2.26–3.44 Å.

The lowest states of the two searches for KPbBr3, in the potential:
group  atoms  Å³/atom  meV/atom
Pnma      20    31.89       0.0
Pnma      20    31.90       0.0
Pnma      20    32.18       3.8
Cmcm      10    33.40       6.9
Cmcm      10    33.40       6.9
Pnma      20    33.41       6.9
Cmc21     10    34.96       8.5
Cmc21     10    34.96       8.5
P21/m     20    32.88      11.3
P1        20    32.09      12.8
Pnma      20    34.60      13.5
Pm        20    32.25      14.1

The lowest of them:
Pnma; a 8.294, b 4.503, c 17.078, α 90.0, β 90.0, γ 90.0
K 4c 0.123 0.250 0.701
Pb 4c 0.231 0.750 0.952
Br 4c 0.366 0.250 0.056
Br 4c 0.991 0.750 0.099
Br 4c 0.334 0.750 0.787
K has 8 Br at 3.21–3.65 Å; Pb has 7 Br at 2.95–3.34 Å.

The lowest states of the two searches for K2PbBr4, in the potential:
group  atoms  Å³/atom  meV/atom
Pbam      14    34.76       0.0
Pbam      14    34.76       0.0
P1        28    31.50       7.1
P1        28    31.66       7.2
P1        28    31.52       7.3
P1        28    31.52       7.3
P1        28    31.48       7.8
P1        28    31.48       7.8
P1        28    31.43       7.9
P1        28    31.44       7.9
P1        28    31.58       8.2
P1        28    31.44       8.2

The lowest of them:
Pbam; a 8.120, b 13.093, c 4.577, α 90.0, β 90.0, γ 90.0
K 4h 0.588 0.817 0.500
Pb 2a 0.500 0.500 0.000
Br 4g 0.865 0.789 0.000
Br 4h 0.236 0.951 0.500
K has 7 Br at 3.23–3.71 Å; Pb has 6 Br at 2.97–3.06 Å.
